# Thermal expansion and heat capacity: SrMnAg2I8, polymorph S19

The nominal charges in SrMnAg2I8 are Sr +2, Mn +4, Ag +1 and I -1.

Thermal expansion and heat capacity of polymorph S19, from harmonic phonons in the learned potential
| At 300 K | Value | Error bar | The bar covers |
| --- | --- | --- | --- |
| Volume expansion, first order (10⁻⁶/K) | 74.5 | ±4.7 | supercell, mesh and strain; the potential against DFT |
| Grüneisen parameter, αBV/Cv | 1.12 | ±0.05 | supercell, mesh and strain; the potential against DFT |
| Cp (J/(K mol of atoms)) | 25.14 | ±0.09 | supercell, mesh and strain; the expansion's bar |
| Vibrational entropy (J/(K mol of atoms)) | 52.65 | ±0.25 | supercell, mesh and strain; the potential against DFT |
| Static bulk modulus (GPa) | 17.2 | ±0.4 | supercell, mesh and strain; the potential against DFT |
| Cp (J/(g K)) | 0.220 | ±0.001 | supercell, mesh and strain; the expansion's bar |
| Debye temperature of the hot limit, from the mean square frequency (K) | 170 | not calculated | nothing |

Linear expansion of S19 at 300 K, to first order (10⁻⁶/K)
| Run | Along a | Along b | Along c | Least principal value | Middle | Greatest |
| --- | --- | --- | --- | --- | --- | --- |
| Main | 12.5 | 28.1 | 37.8 | 7.0 | 28.1 | 39.4 |
| Repeated with other settings | 11.4 | 23.5 | 45.9 | −2.1 | 23.5 | 51.4 |

Against temperature
| T (K) | Volume expansion, first order (10⁻⁶/K) | Volume expansion, quasi-harmonic over volume (10⁻⁶/K) | Cp, first order (J/(g K)) | Bulk modulus, quasi-harmonic over volume (GPa) |
| --- | --- | --- | --- | --- |
| 100 | 67.2 | none | 0.192 | none |
| 200 | 73.3 | none | 0.213 | none |
| 300 | 74.5 | none | 0.220 | none |
| 400 | 75.0 | none | 0.223 | none |
| 600 | 75.3 | none | 0.228 | none |

Sources of the error bar on the first-order volume expansion of S19, added in quadrature
| Source | Arithmetic | Change (10⁻⁶/K) |
| --- | --- | --- |
| supercell, mesh and strain | 72.72 − 74.53 | −1.81 |
| the potential against DFT | 74.53 × (0.98²/1.02 − 1) | −4.35 |

Limits and warnings
No bar covers anharmonicity beyond the quasi-harmonic level or the functional's error. The test against DFT enters only as overall ratios of the forces in a fixed cell, and strains nothing, so the potential's error can be far over these bars, most of all in the bulk modulus.
For S19 the route over volume gave too little to compare with, so the expansion's bar lacks the two theories' difference, which may be its largest part.
With the force constants interpolated between the supercell's own wave vectors, S19 has imaginary modes down to 0.35i THz, which are left out of any sum that meets them. At q = (−3/10, 1/5, 1/10) in the conventional cell's reciprocal axes, interpolation gives 0.35i THz, and a supercell that holds that wave vector gives 0.38 THz. So that mode is an artefact of the interpolation. False softness tends to overstate the atoms' thermal motion, and makes other values that hang on the lowest modes less sure.
The potential has no spins, so magnetic order, its heat capacity and its coupling to the lattice are left out.
In S19 50% of the rms force at 300 K isn't harmonic, so its values at that temperature and above are rough.
No separate long-range electric term is added to the phonons, so the splitting of longitudinal from transverse optical modes is missing at Γ and rough near it.
Values above room temperature assume that the phase survives.

Wall time and hardware
The relaxation and the phonons at rest, under strain and at each volume, with their tests, in the learned potential, for S19 (24 atoms in the cell): 6 s on one H100 and 20 CPU cores, both shared with up to five other calculations.
